# Inelastic neutron scattering: Sr3V5F26, polymorph S4

The nominal charges in Sr3V5F26 are Sr +2, V +4 and F -1.

Inelastic neutron scattering of polymorph S4: peaks of a powder's coherent one-phonon spectrum at 20 K, from the learned potential's phonons, averaged over Q from 2 to 10 1/Å
A peak is a bin, 1.29 meV wide, that stands over three combined standard errors above the dip between it and any higher one. The search starts after the first bin that lies wholly above 0.1 THz, and at most the ten highest are listed.
| Energy (meV) | THz | S (fm² per meV and atom) | Standard error of S over ten batches of directions |
| --- | --- | --- | --- |
| 5.8 | 1.40 | 0.2198 | ±0.0038 |
| 14.8 | 3.58 | 0.1160 | ±0.0012 |
| 20.0 | 4.83 | 0.0912 | ±0.0009 |
| 23.8 | 5.76 | 0.0688 | ±0.0014 |
| 29.0 | 7.01 | 0.0489 | ±0.0008 |
| 34.1 | 8.25 | 0.0646 | ±0.0009 |
| 38.0 | 9.19 | 0.0565 | ±0.0006 |
| 47.0 | 11.37 | 0.0230 | ±0.0001 |
| 57.3 | 13.86 | 0.0140 | ±0.0003 |
| 63.8 | 15.42 | 0.0139 | ±0.0003 |

Limits and warnings
The bars cover the sampling alone. Incoherent scattering, absorption, scattering by several phonons and the modes' widths are left out, as is which Q and E an instrument can reach.
In S4 55% of the rms force at 600 K isn't harmonic, so its values at that temperature and above are rough.
For Sr in S4 40% of the rms force isn't harmonic at 300 K, so that element's motion is rough from there.
No separate long-range electric term is added to the phonons, so the splitting of longitudinal from transverse optical modes is missing at Γ and rough near it.
The potential has no spins, and magnetic scattering is left out.

Wall time and hardware
The phonons, the pair distributions and the neutron spectra together, in the learned potential, for S4 (34 atoms in the cell): 55 s on one H100 and 20 CPU cores, both shared with up to five other calculations.


Relaxed in the learned potential, S4 has the same structure as S33 and S42, with no atom over 0.01 Å from its counterpart. So
  these values are that one structure's, and can't tell those polymorphs apart.